# Phonons of Sn2BF7 in DFT: Sn2B2OF8

Calculated with VASP (r²SCAN+rVV10) and phonopy.

## The displacements

| Run | Atom | Displacement (Å) | Energy above the undisplaced cell (meV) | Restoring force over displacement (eV/Å²) | Electronic steps |
| --- | --- | --- | --- | --- | --- |
| 1 | B 1 | 0.0170 0.0106 0.0000 | 13.81 | 35.977 | 11 |
| 2 | B 1 | 0.0000 0.0000 0.0200 | 6.81 | 35.152 | 14 |
| 3 | F 9 | 0.0170 0.0106 0.0000 | 7.81 | 6.106 | 14 |
| 4 | F 9 | 0.0000 0.0000 0.0200 | 5.06 | 25.492 | 12 |
| 5 | F 17 | 0.0170 0.0106 0.0000 | 8.78 | 10.147 | 15 |
| 6 | F 17 | −0.0170 0.0106 0.0000 | 6.89 | 2.468 | 15 |
| 7 | F 17 | 0.0000 0.0000 0.0200 | 7.69 | 4.221 | 13 |
| 8 | F 25 | 0.0170 0.0106 0.0000 | 8.01 | 4.993 | 15 |
| 9 | F 25 | 0.0000 0.0000 0.0200 | 1.24 | 8.343 | 12 |
| 10 | F 41 | 0.0170 0.0106 0.0000 | 10.90 | 21.532 | 12 |
| 11 | F 41 | −0.0170 0.0106 0.0000 | 7.79 | 5.090 | 19 |
| 12 | F 41 | 0.0000 0.0000 0.0200 | 7.80 | 7.509 | 14 |
| 13 | F 49 | 0.0170 0.0106 0.0000 | 10.49 | 18.436 | 14 |
| 14 | F 49 | 0.0000 0.0000 0.0200 | 2.23 | 10.289 | 13 |
| 15 | Sn 65 | 0.0170 0.0106 0.0000 | 8.91 | 11.662 | 11 |
| 16 | Sn 65 | 0.0000 0.0000 0.0200 | 1.97 | 10.355 | 14 |
| 17 | Sn 73 | 0.0170 0.0106 0.0000 | 7.88 | 10.349 | 13 |
| 18 | Sn 73 | 0.0000 0.0000 0.0200 | 2.07 | 10.492 | 14 |
| 19 | B 1 | −0.0170 −0.0106 0.0000 | 13.61 | 35.001 | 12 |
| 20 | B 1 | 0.0000 0.0000 −0.0200 | 6.64 | 32.118 | 14 |
| 21 | F 9 | −0.0170 −0.0106 0.0000 | 7.88 | 6.032 | 11 |
| 22 | F 9 | 0.0000 0.0000 −0.0200 | 5.69 | 28.513 | 13 |
| 23 | F 17 | −0.0170 −0.0106 0.0000 | 8.46 | 9.908 | 15 |
| 24 | F 17 | 0.0170 −0.0106 0.0000 | 7.30 | 2.265 | 19 |
| 25 | F 17 | 0.0000 0.0000 −0.0200 | 7.24 | 4.299 | 11 |
| 26 | F 25 | −0.0170 −0.0106 0.0000 | 7.30 | 5.319 | 11 |
| 27 | F 25 | 0.0000 0.0000 −0.0200 | 2.03 | 7.843 | 13 |
| 28 | F 41 | −0.0170 −0.0106 0.0000 | 11.40 | 23.995 | 12 |
| 29 | F 41 | 0.0170 −0.0106 0.0000 | 7.49 | 5.068 | 11 |
| 30 | F 41 | 0.0000 0.0000 −0.0200 | 8.53 | 7.684 | 13 |
| 31 | F 49 | −0.0170 −0.0106 0.0000 | 9.87 | 17.291 | 14 |
| 32 | F 49 | 0.0000 0.0000 −0.0200 | 1.88 | 10.051 | 14 |
| 33 | Sn 65 | −0.0170 −0.0106 0.0000 | 9.16 | 12.374 | 13 |
| 34 | Sn 65 | 0.0000 0.0000 −0.0200 | 2.19 | 10.238 | 13 |
| 35 | Sn 73 | −0.0170 −0.0106 0.0000 | 9.21 | 9.891 | 12 |
| 36 | Sn 73 | 0.0000 0.0000 −0.0200 | 2.28 | 11.082 | 13 |

## The run that the report quotes

```
DAV:   8    -0.822413889680E+03    0.11839E-03   -0.50085E-04  1424   0.242E-01    0.368E-02
DAV:   9    -0.822413758349E+03    0.13133E-03   -0.30696E-04  1520   0.135E-01    0.285E-02
DAV:  10    -0.822413772291E+03   -0.13942E-04   -0.37166E-05  1072   0.655E-02    0.161E-02
DAV:  11    -0.822413762543E+03    0.97487E-05   -0.66619E-06   616   0.280E-02    0.115E-02
DAV:  12    -0.822413755659E+03    0.68836E-05   -0.17035E-05   816   0.379E-02    0.313E-03
DAV:  13    -0.822413759984E+03   -0.43252E-05   -0.12355E-05   696   0.205E-02    0.564E-03
DAV:  14    -0.822413758274E+03    0.17106E-05   -0.17999E-06   512   0.176E-02
   1 F= -.82241376E+03 E0= -.82241376E+03  d E =-.115436E-14
```

```
  FREE ENERGIE OF THE ION-ELECTRON SYSTEM (eV)
  ---------------------------------------------------
  free  energy   TOTEN  =      -822.41375827 eV

  energy  without entropy=     -822.41375827  energy(sigma->0) =     -822.41375827
 POSITION                                       TOTAL-FORCE (eV/Angst)
 -----------------------------------------------------------------------------------
     -5.95588      6.61195      5.16398         0.004984      0.000000     -0.696889
      2.49502      6.61195      5.14398        -0.001987      0.000000     -0.006593
     -1.73043      6.61195      1.69218        -0.005449      0.000000     -0.001911
     -1.73043      1.32239      1.69218        -0.000690      0.000000     -0.001810
      5.95588      3.96717      8.52835         0.003511      0.000430     -0.008603
     -2.49502      3.96717      8.52835         0.003511     -0.000430     -0.008603
      1.73043      3.96717     11.98015         0.002419      0.000096      0.013107
      1.73043      9.25673     11.98015         0.002419     -0.000096      0.013107
     -6.17467      6.61195      6.53743        -0.045264      0.000000      0.339328
      2.27623      6.61195      6.53743         0.002085      0.000000      0.013126
     -1.94922      6.61195      0.29874         0.002230      0.000000     -0.007940
     -1.94922      1.32239      0.29874         0.001385      0.000000     -0.007735
      6.17467      3.96717      7.13491        -0.002303      0.000087     -0.002159
     -2.27623      3.96717      7.13491        -0.002303     -0.000087     -0.002159
      1.94922      3.96717     13.37359        -0.002273      0.000857      0.000519
      1.94922      9.25673     13.37359        -0.002273     -0.000857      0.000519
     -1.32712      7.93387      4.84359        -0.018451     -0.002746     -0.004749
     -1.32712      2.64430      4.84359        -0.016718      0.002120     -0.006854
     -5.55257      5.29004      1.99258        -0.009884     -0.006516      0.005436
      2.89833      5.29004      1.99258        -0.013197     -0.001100      0.009778
      1.32712      2.64526      8.82875         0.014754     -0.006401      0.005220
      1.32712      7.93482      8.82875         0.018194      0.001746      0.006434
      5.55257      5.28908     11.67976         0.009732      0.005205     -0.013849
     -2.89833      5.28908     11.67976         0.009325      0.005444     -0.014147
     -0.74168      6.61195      7.38660        -0.018704      0.000000      0.022124
     -0.74168      1.32239      7.38660        -0.012799     -0.000000      0.022623
     -4.96713      6.61195     13.12190        -0.016842      0.000000     -0.027606
      3.48377      6.61195     13.12190        -0.019175      0.000000     -0.024109
      0.74168      3.96717      6.28573         0.027694     -0.003920     -0.006940
      0.74168      9.25673      6.28573         0.027694      0.003920     -0.006940
      4.96713      3.96717      0.55043         0.023825      0.000202      0.014803
     -3.48377      3.96717      0.55043         0.023825     -0.000202      0.014803
      1.32712      5.28908      8.82875         0.018194     -0.001746      0.006434
     -7.12378      5.28908      8.82875         0.014754      0.006401      0.005220
     -2.89833      7.93482     11.67976         0.009325     -0.005444     -0.014147
     -2.89833      2.64526     11.67976         0.009732     -0.005205     -0.013849
     -1.32712      5.29004      4.84359        -0.018451      0.002746     -0.004749
      7.12378      5.29004      4.84359        -0.016718     -0.002120     -0.006854
      2.89833      2.64430      1.99258        -0.009884      0.006516      0.005436
      2.89833      7.93387      1.99258        -0.013197      0.001100      0.009778
     -1.01838      7.76831      2.02438         0.007843     -0.000381      0.013151
     -1.01838      2.47875      2.02438         0.006794     -0.000041      0.013213
     -5.24384      5.45559      4.81179        -0.024994      0.050702      0.093375
      3.20707      5.45559      4.81179         0.006905      0.001806     -0.010874
      1.01838      2.81081     11.64795        -0.008166     -0.000517     -0.017715
      1.01838      8.10037     11.64795        -0.008067     -0.000700     -0.016973
      5.24384      5.12353      8.86055        -0.008652     -0.000642      0.014803
     -3.20707      5.12353      8.86055        -0.008540     -0.000147      0.014985
      1.25689      1.32239      4.47798         0.075816      0.000000      0.132141
      1.25689      6.61195      4.47798        -0.012041      0.000000     -0.003447
     -2.96857      6.61195      2.35819        -0.011428      0.000000      0.004921
      5.48234      6.61195      2.35819        -0.014718      0.000000      0.006275
     -1.25689      9.25673      9.19436         0.015667      0.000274      0.007462
     -1.25689      3.96717      9.19436         0.015667     -0.000274      0.007462
      2.96857      3.96717     11.31414         0.015724     -0.000072     -0.009091
     -5.48234      3.96717     11.31414         0.015724      0.000072     -0.009091
      1.01838      5.12353     11.64795        -0.008067      0.000700     -0.016973
     -7.43252      5.12353     11.64795        -0.008166      0.000517     -0.017715
     -3.20707      8.10037      8.86055        -0.008540      0.000147      0.014985
     -3.20707      2.81081      8.86055        -0.008652      0.000642      0.014803
     -1.01838      5.45559      2.02438         0.007843      0.000381      0.013151
      7.43252      5.45559      2.02438         0.006794      0.000041      0.013213
      3.20707      2.47875      4.81179        -0.024994     -0.050702      0.093375
      3.20707      7.76831      4.81179         0.006905     -0.001806     -0.010874
      2.39670      3.96717      7.57881         0.000658      0.037058      0.013258
     -6.05420      3.96717      7.57881         0.000658     -0.037058      0.013258
     -1.82875      9.25673     12.92969         0.004758     -0.000001      0.000957
     -1.82875      3.96717     12.92969         0.004758      0.000001      0.000957
     -2.39670      6.61195      6.09353        -0.001618      0.000000     -0.017331
      6.05420      6.61195      6.09353        -0.004982      0.000000     -0.018396
      1.82875      1.32239      0.74264        -0.002683      0.000000      0.022986
      1.82875      6.61195      0.74264        -0.004824      0.000000      0.010853
     -0.18680      6.61195      9.47080         0.028962     -0.000000      0.007679
     -0.18680      1.32239      9.47080         0.022619      0.000000      0.015845
     -4.41225      6.61195     11.03770         0.035688      0.000000      0.004308
      4.03865      6.61195     11.03770         0.035413      0.000000      0.001060
      0.18680      3.96717      4.20154        -0.024291     -0.016661     -0.020499
      0.18680      9.25673      4.20154        -0.024291      0.016661     -0.020499
      4.41225      3.96717      2.63463        -0.040257     -0.010081      0.011199
     -4.03865      3.96717      2.63463        -0.040257      0.010081      0.011199
 -----------------------------------------------------------------------------------
    total drift:                               -0.000596      0.000000     -0.000912
```

## Frequencies at the wave vectors that the supercell holds, in THz

(0.500, 0.500, 0.000): 1.24 1.24 1.24 1.24 1.51 1.51 1.51 1.51 1.60 1.60 1.60 1.60 2.09 2.09 2.09 2.09 2.19 2.19 2.19 2.19 2.28 2.28 2.28 2.28 2.54 2.54 2.54 2.54 2.66 2.66 2.66 2.66 3.07 3.07 3.07 3.07 3.23 3.23 3.23 3.23 3.36 3.36 3.36 3.36 4.24 4.24 4.24 4.24 5.00 5.00 5.00 5.00 5.09 5.09 5.09 5.09 5.67 5.67 5.67 5.67 6.25 6.25 6.25 6.25 6.67 6.67 6.67 6.67 8.11 8.11 8.11 8.11 10.12 10.12 10.12 10.12 10.84 10.84 10.84 10.84 11.33 11.33 11.33 11.33 13.38 13.38 13.38 13.38 14.18 14.18 14.18 14.18 15.12 15.12 15.12 15.12 15.57 15.57 15.57 15.57 15.92 15.92 15.92 15.92 22.89 22.89 22.89 22.89 30.10 30.10 30.10 30.10 30.74 30.74 30.74 30.74 32.30 32.30 32.30 32.30

Further known sources of error: the electrons' incomplete convergence; the phonons' missing dipole–dipole term.
